# A search under pressure: BaEuZnBr6

DFT here is VASP in r²SCAN+rVV10.

S314 at 5 GPa, as DFT relaxed it:
P-1; a 6.532, b 9.530, c 15.225, α 90.1, β 90.2, γ 90.8
Ba 2i 0.045 0.254 0.699
Ba 2i 0.545 0.755 0.050
Eu 2i 0.956 0.746 0.802
Eu 2i 0.546 0.752 0.553
Zn 1c 0.000 0.500 0.000
Zn 2i 0.496 0.997 0.743
Zn 1g 0.000 0.500 0.500
Br 2i 0.576 0.255 0.750
Br 2i 0.326 0.047 0.106
Br 2i 0.924 0.241 0.005
Br 2i 0.831 0.554 0.655
Br 2i 0.390 0.743 0.737
Br 2i 0.830 0.944 0.659
Br 2i 0.324 0.456 0.096
Br 2i 0.171 0.034 0.839
Br 2i 0.174 0.467 0.849
Br 2i 0.332 0.044 0.589
Br 2i 0.892 0.247 0.505
Br 2i 0.334 0.452 0.585
Ba has 9 Br at 3.11–3.57 Å; Eu has 8 Br at 2.97–3.19 Å; Zn has 6 Br at 2.50–2.66 Å.

VASP's OSZICAR for S314 at 5 GPa, and the stress from its OUTCAR, to which the script adds a correction for the finite basis (the Pulay stress):
       N       E                     dE             d eps       ncg     rms          rms(c)
DAV:   1     0.410742230051E+04    0.41074E+04   -0.13576E+05 13890   0.209E+03
DAV:   2     0.583441125071E+03   -0.35240E+04   -0.32552E+04 15330   0.591E+02
DAV:   3    -0.529762048260E+03   -0.11132E+04   -0.10252E+04 19320   0.305E+02
DAV:   4    -0.719235790262E+03   -0.18947E+03   -0.18482E+03 21555   0.162E+02
DAV:   5    -0.733048224855E+03   -0.13812E+02   -0.13640E+02 22470   0.546E+01
DAV:   6    -0.734187933552E+03   -0.11397E+01   -0.11293E+01 23055   0.141E+01    0.780E+01
DAV:   7    -0.680009679647E+03    0.54178E+02   -0.24979E+01 20700   0.575E+01    0.511E+01
DAV:   8    -0.680613070865E+03   -0.60339E+00   -0.97616E+00 22440   0.146E+01    0.377E+01
DAV:   9    -0.680490129710E+03    0.12294E+00   -0.30126E+00 23100   0.530E+00    0.353E+01
DAV:  10    -0.680750022075E+03   -0.25989E+00   -0.86175E-01 24120   0.317E+00    0.207E+01
DAV:  11    -0.680816705068E+03   -0.66683E-01   -0.92653E-01 20130   0.393E+00    0.232E+01
DAV:  12    -0.680923447563E+03   -0.10674E+00   -0.50191E-01 23025   0.270E+00    0.211E+00
DAV:  13    -0.680909758395E+03    0.13689E-01   -0.30130E-01 23220   0.185E+00    0.404E+00
DAV:  14    -0.680921235286E+03   -0.11477E-01   -0.11270E-01 25200   0.871E-01    0.398E-01
DAV:  15    -0.680925653752E+03   -0.44185E-02   -0.69202E-02 24555   0.638E-01    0.216E-01
DAV:  16    -0.680929360726E+03   -0.37070E-02   -0.43242E-02 25200   0.421E-01    0.364E-01
DAV:  17    -0.680931993950E+03   -0.26332E-02   -0.27317E-02 25110   0.318E-01    0.201E-01
DAV:  18    -0.680933578153E+03   -0.15842E-02   -0.17450E-02 25185   0.241E-01    0.226E-01
DAV:  19    -0.680934662736E+03   -0.10846E-02   -0.11591E-02 25050   0.199E-01    0.192E-01
DAV:  20    -0.680935399029E+03   -0.73629E-03   -0.76714E-03 25200   0.129E-01    0.116E-01
DAV:  21    -0.680935887937E+03   -0.48891E-03   -0.51055E-03 24990   0.117E-01    0.866E-02
DAV:  22    -0.680936213813E+03   -0.32588E-03   -0.32980E-03 23070   0.785E-02    0.686E-02
DAV:  23    -0.680936429581E+03   -0.21577E-03   -0.21811E-03 19980   0.694E-02    0.318E-02
DAV:  24    -0.680936569680E+03   -0.14010E-03   -0.13548E-03 15600   0.481E-02    0.234E-02
DAV:  25    -0.680936657645E+03   -0.87964E-04   -0.89538E-04 13575   0.405E-02    0.176E-02
DAV:  26    -0.680936714899E+03   -0.57254E-04   -0.58627E-04 11910   0.311E-02    0.180E-02
DAV:  27    -0.680936749564E+03   -0.34664E-04   -0.37081E-04 11310   0.279E-02    0.133E-02
DAV:  28    -0.680936771244E+03   -0.21680E-04   -0.23387E-04 10620   0.237E-02    0.114E-02
DAV:  29    -0.680936792484E+03   -0.21239E-04   -0.14830E-04 10500   0.215E-02    0.879E-03
DAV:  30    -0.680936802039E+03   -0.95558E-05   -0.96774E-05 10290   0.179E-02
   1 F= -.68093680E+03 E0= -.68093680E+03  d E =-.133102E-33  mag=    28.0000
  in kB      48.67592    48.67528    48.44884    -0.02446     0.01508    -0.00589
  external pressure =       48.60 kB  Pullay stress =        0.00 kB

S319 at 5 GPa, as DFT relaxed it:
P1; a 6.520, b 7.607, c 19.113, α 90.0, β 90.8, γ 90.0
Ba 0.453 0.148 0.375
Ba 0.547 0.345 0.125
Ba 0.044 0.653 0.379
Ba 0.050 0.648 0.874
Eu 0.956 0.856 0.121
Eu 0.955 0.862 0.626
Eu 0.455 0.138 0.872
Eu 0.545 0.357 0.629
Zn 0.000 0.256 0.506
Zn 0.495 0.748 0.247
Zn 0.996 0.248 0.997
Zn 0.499 0.751 0.748
Br 0.394 0.739 0.119
Br 0.680 0.044 0.228
Br 0.075 0.236 0.126
Br 0.169 0.946 0.486
Br 0.323 0.444 0.269
Br 0.574 0.749 0.379
Br 0.172 0.934 0.267
Br 0.675 0.054 0.019
Br 0.920 0.254 0.376
Br 0.830 0.579 0.225
Br 0.836 0.564 0.022
Br 0.330 0.433 0.484
Br 0.390 0.728 0.625
Br 0.668 0.057 0.725
Br 0.103 0.236 0.632
Br 0.176 0.951 0.977
Br 0.343 0.430 0.773
Br 0.581 0.762 0.876
Br 0.171 0.942 0.771
Br 0.670 0.073 0.530
Br 0.890 0.259 0.871
Br 0.833 0.574 0.722
Br 0.827 0.561 0.529
Br 0.336 0.416 0.973
Ba has 9 Br at 3.10–3.57 Å; Eu has 8 Br at 2.98–3.21 Å; Zn has 6 Br at 2.46–2.69 Å.

VASP's OSZICAR for S319 at 5 GPa, and the stress from its OUTCAR, to which the script adds a correction for the finite basis (the Pulay stress):
       N       E                     dE             d eps       ncg     rms          rms(c)
DAV:   1     0.409656879011E+04    0.40966E+04   -0.13596E+05 13875   0.210E+03
DAV:   2     0.579405384549E+03   -0.35172E+04   -0.32474E+04 15390   0.590E+02
DAV:   3    -0.528779779552E+03   -0.11082E+04   -0.10219E+04 19200   0.304E+02
DAV:   4    -0.719116661424E+03   -0.19034E+03   -0.18553E+03 21570   0.162E+02
DAV:   5    -0.732925281462E+03   -0.13809E+02   -0.13626E+02 22395   0.545E+01
DAV:   6    -0.734115296236E+03   -0.11900E+01   -0.11787E+01 23385   0.144E+01    0.777E+01
DAV:   7    -0.679986921456E+03    0.54128E+02   -0.25308E+01 20940   0.579E+01    0.510E+01
DAV:   8    -0.680583095192E+03   -0.59617E+00   -0.93951E+00 22380   0.147E+01    0.380E+01
DAV:   9    -0.680472714614E+03    0.11038E+00   -0.30582E+00 23175   0.522E+00    0.355E+01
DAV:  10    -0.680713754446E+03   -0.24104E+00   -0.89251E-01 23925   0.354E+00    0.218E+01
DAV:  11    -0.680798744254E+03   -0.84990E-01   -0.94443E-01 19980   0.402E+00    0.247E+01
DAV:  12    -0.680898454452E+03   -0.99710E-01   -0.50971E-01 22890   0.328E+00    0.271E+00
DAV:  13    -0.680888901503E+03    0.95529E-02   -0.28501E-01 23490   0.182E+00    0.474E+00
DAV:  14    -0.680900012631E+03   -0.11111E-01   -0.11787E-01 25200   0.947E-01    0.627E-01
DAV:  15    -0.680904556799E+03   -0.45442E-02   -0.72079E-02 24270   0.652E-01    0.279E-01
DAV:  16    -0.680908383232E+03   -0.38264E-02   -0.45070E-02 25185   0.430E-01    0.362E-01
DAV:  17    -0.680911147514E+03   -0.27643E-02   -0.28618E-02 25140   0.323E-01    0.172E-01
DAV:  18    -0.680912882014E+03   -0.17345E-02   -0.18702E-02 25185   0.252E-01    0.183E-01
DAV:  19    -0.680914061023E+03   -0.11790E-02   -0.12657E-02 25185   0.207E-01    0.934E-02
DAV:  20    -0.680914901496E+03   -0.84047E-03   -0.86272E-03 25110   0.135E-01    0.119E-01
DAV:  21    -0.680915434750E+03   -0.53325E-03   -0.56045E-03 24570   0.116E-01    0.104E-01
DAV:  22    -0.680915749794E+03   -0.31504E-03   -0.35188E-03 22710   0.841E-02    0.901E-02
DAV:  23    -0.680915992061E+03   -0.24227E-03   -0.21726E-03 19710   0.755E-02    0.556E-02
DAV:  24    -0.680916133793E+03   -0.14173E-03   -0.13954E-03 14985   0.489E-02    0.318E-02
DAV:  25    -0.680916233895E+03   -0.10010E-03   -0.96574E-04 12960   0.424E-02    0.254E-02
DAV:  26    -0.680916291853E+03   -0.57958E-04   -0.62681E-04 11325   0.342E-02    0.802E-03
DAV:  27    -0.680916331653E+03   -0.39800E-04   -0.41163E-04 10920   0.302E-02    0.542E-03
DAV:  28    -0.680916358287E+03   -0.26634E-04   -0.27779E-04 10605   0.244E-02    0.614E-03
DAV:  29    -0.680916377283E+03   -0.18996E-04   -0.18269E-04 10500   0.216E-02    0.972E-03
DAV:  30    -0.680916389772E+03   -0.12488E-04   -0.12115E-04 10245   0.192E-02    0.153E-02
DAV:  31    -0.680916397601E+03   -0.78297E-05   -0.80493E-05 10140   0.179E-02
   1 F= -.68091640E+03 E0= -.68091640E+03  d E =-.130688E-33  mag=    28.0000
  in kB      48.63347    48.46249    48.75645    -0.00661    -0.00198     0.00023
  external pressure =       48.62 kB  Pullay stress =        0.00 kB

S335 at 5 GPa, as DFT relaxed it:
P-1; a 9.503, b 9.996, c 10.097, α 98.8, β 90.5, γ 90.6
Ba 2i 0.748 0.439 0.532
Ba 2i 0.245 0.019 0.417
Eu 2i 0.247 0.539 0.933
Eu 2i 0.745 0.916 0.025
Zn 2i 0.998 0.247 0.234
Zn 2i 0.506 0.751 0.251
Br 2i 0.952 0.504 0.309
Br 2i 0.754 0.298 0.790
Br 2i 0.952 0.676 0.999
Br 2i 0.460 0.817 0.509
Br 2i 0.956 0.008 0.838
Br 2i 0.256 0.797 0.821
Br 2i 0.549 0.509 0.305
Br 2i 0.541 0.014 0.829
Br 2i 0.959 0.191 0.476
Br 2i 0.257 0.282 0.279
Br 2i 0.241 0.187 0.711
Br 2i 0.449 0.331 0.000
Ba has 8 or 9 Br at 3.12–3.52 Å; Eu has 8 or 9 Br at 2.98–3.39 Å; Zn has 6 Br at 2.49–2.64 Å.

VASP's OSZICAR for S335 at 5 GPa, and the stress from its OUTCAR, to which the script adds a correction for the finite basis (the Pulay stress):
       N       E                     dE             d eps       ncg     rms          rms(c)
DAV:   1     0.409144172807E+04    0.40914E+04   -0.13614E+05 13860   0.210E+03
DAV:   2     0.577941380423E+03   -0.35135E+04   -0.32416E+04 15315   0.590E+02
DAV:   3    -0.530218080539E+03   -0.11082E+04   -0.10218E+04 19305   0.304E+02
DAV:   4    -0.719106937481E+03   -0.18889E+03   -0.18411E+03 21555   0.162E+02
DAV:   5    -0.732921691359E+03   -0.13815E+02   -0.13638E+02 22545   0.546E+01
DAV:   6    -0.734054929251E+03   -0.11332E+01   -0.11226E+01 23175   0.140E+01    0.777E+01
DAV:   7    -0.679917472827E+03    0.54137E+02   -0.24954E+01 20850   0.579E+01    0.509E+01
DAV:   8    -0.680574382648E+03   -0.65691E+00   -0.98369E+00 22515   0.145E+01    0.372E+01
DAV:   9    -0.680423363221E+03    0.15102E+00   -0.30395E+00 23130   0.542E+00    0.351E+01
DAV:  10    -0.680674583744E+03   -0.25122E+00   -0.93830E-01 23850   0.343E+00    0.199E+01
DAV:  11    -0.680761389249E+03   -0.86806E-01   -0.90439E-01 20925   0.377E+00    0.224E+01
DAV:  12    -0.680862380020E+03   -0.10099E+00   -0.45132E-01 22965   0.284E+00    0.238E+00
DAV:  13    -0.680847137781E+03    0.15242E-01   -0.30485E-01 22500   0.193E+00    0.437E+00
DAV:  14    -0.680859671185E+03   -0.12533E-01   -0.11944E-01 25185   0.905E-01    0.401E-01
DAV:  15    -0.680864872592E+03   -0.52014E-02   -0.72234E-02 23595   0.669E-01    0.237E-01
DAV:  16    -0.680869054104E+03   -0.41815E-02   -0.45212E-02 25185   0.408E-01    0.373E-01
DAV:  17    -0.680871878621E+03   -0.28245E-02   -0.28977E-02 25050   0.332E-01    0.185E-01
DAV:  18    -0.680873668197E+03   -0.17896E-02   -0.18724E-02 25185   0.221E-01    0.128E-01
DAV:  19    -0.680874741776E+03   -0.10736E-02   -0.12459E-02 24780   0.220E-01    0.186E-01
DAV:  20    -0.680875508775E+03   -0.76700E-03   -0.75685E-03 24990   0.136E-01    0.178E-01
DAV:  21    -0.680876004330E+03   -0.49555E-03   -0.51876E-03 24195   0.110E-01    0.129E-01
DAV:  22    -0.680876333795E+03   -0.32947E-03   -0.33029E-03 20895   0.791E-02    0.543E-02
DAV:  23    -0.680876553933E+03   -0.22014E-03   -0.22768E-03 18600   0.660E-02    0.327E-02
DAV:  24    -0.680876698848E+03   -0.14492E-03   -0.14962E-03 15090   0.505E-02    0.196E-02
DAV:  25    -0.680876802993E+03   -0.10414E-03   -0.97521E-04 13245   0.409E-02    0.162E-02
DAV:  26    -0.680876863499E+03   -0.60506E-04   -0.63597E-04 11580   0.338E-02    0.143E-02
DAV:  27    -0.680876904822E+03   -0.41323E-04   -0.41507E-04 11025   0.280E-02    0.878E-03
DAV:  28    -0.680876930157E+03   -0.25335E-04   -0.28044E-04 10635   0.243E-02    0.674E-03
DAV:  29    -0.680876945412E+03   -0.15256E-04   -0.18321E-04 10515   0.219E-02    0.537E-03
DAV:  30    -0.680876957995E+03   -0.12583E-04   -0.11345E-04 10170   0.192E-02    0.549E-03
DAV:  31    -0.680876961333E+03   -0.33380E-05   -0.72993E-05 10035   0.179E-02
   1 F= -.68087696E+03 E0= -.68087696E+03  d E =-.103622E-36  mag=    28.0000
  in kB      48.70149    48.70436    48.73286     0.01332     0.02575     0.00984
  external pressure =       48.71 kB  Pullay stress =        0.00 kB

EuBr2 at 5 GPa, as DFT relaxed it:
P-62m; a 7.870, b 7.870, c 4.337, α 90.0, β 90.0, γ 120.0
Eu 2c 0.333 0.667 0.000
Eu 1b 0.000 0.000 0.500
Br 3f 0.258 0.000 0.000
Br 3g 0.593 0.000 0.500
Eu has 9 Br at 2.97–3.23 Å.

VASP's OSZICAR for EuBr2 at 5 GPa, and the stress from its OUTCAR, to which the script adds a correction for the finite basis (the Pulay stress):
       N       E                     dE             d eps       ncg     rms          rms(c)
DAV:   1     0.101994970163E+04    0.10199E+04   -0.42788E+04  3672   0.169E+03
DAV:   2     0.430987124141E+02   -0.97685E+03   -0.87403E+03  3864   0.397E+02
DAV:   3    -0.200051036629E+03   -0.24315E+03   -0.21883E+03  4212   0.199E+02
DAV:   4    -0.222450122447E+03   -0.22399E+02   -0.22020E+02  5312   0.728E+01
DAV:   5    -0.223273240466E+03   -0.82312E+00   -0.81795E+00  6144   0.146E+01
DAV:   6    -0.223341868163E+03   -0.68628E-01   -0.68463E-01  7000   0.245E+00    0.642E+01
DAV:   7    -0.214165980298E+03    0.91759E+01   -0.10509E+01  5108   0.200E+01    0.420E+01
DAV:   8    -0.215531279171E+03   -0.13653E+01   -0.38114E+00  5656   0.117E+01    0.343E+01
DAV:   9    -0.215539248744E+03   -0.79696E-02   -0.10988E+00  6224   0.373E+00    0.325E+01
DAV:  10    -0.215604850596E+03   -0.65602E-01   -0.20515E-01  6280   0.220E+00    0.238E+01
DAV:  11    -0.215680915282E+03   -0.76065E-01   -0.25731E-01  5152   0.297E+00    0.280E+01
DAV:  12    -0.215708192631E+03   -0.27277E-01   -0.15383E-01  5984   0.266E+00    0.550E+00
DAV:  13    -0.215700531313E+03    0.76613E-02   -0.53841E-02  6144   0.150E+00    0.346E+00
DAV:  14    -0.215700916592E+03   -0.38528E-03   -0.13797E-02  6408   0.643E-01    0.740E-01
DAV:  15    -0.215700953401E+03   -0.36808E-04   -0.41096E-03  6112   0.321E-01    0.505E-01
DAV:  16    -0.215701076803E+03   -0.12340E-03   -0.14393E-03  6920   0.141E-01    0.185E-01
DAV:  17    -0.215701148996E+03   -0.72194E-04   -0.53157E-04  6672   0.843E-02    0.728E-02
DAV:  18    -0.215701177345E+03   -0.28348E-04   -0.24286E-04  6272   0.332E-02    0.676E-02
DAV:  19    -0.215701194343E+03   -0.16998E-04   -0.11310E-04  5184   0.380E-02    0.725E-02
DAV:  20    -0.215701200430E+03   -0.60875E-05   -0.51369E-05  4536   0.227E-02    0.443E-02
DAV:  21    -0.215701205031E+03   -0.46012E-05   -0.24836E-05  3320   0.155E-02    0.227E-02
DAV:  22    -0.215701205358E+03   -0.32681E-06   -0.12495E-05  2776   0.137E-02
   1 F= -.21570121E+03 E0= -.21570120E+03  d E =-.342851E-05  mag=    21.0000
  in kB      46.18217    46.18217    46.38338     0.00000    -0.00000    -0.00000
  external pressure =       46.25 kB  Pullay stress =        0.00 kB

ZnBr2 at 5 GPa, as DFT relaxed it:
P42/nmc (origin choice 1); a 3.711, b 3.711, c 10.528, α 90.0, β 90.0, γ 90.0
Zn 2b 0.500 0.500 0.000
Br 4d 0.000 0.500 0.140
Zn has 4 Br at 2.37 Å.

VASP's OSZICAR for ZnBr2 at 5 GPa, and the stress from its OUTCAR, to which the script adds a correction for the finite basis (the Pulay stress):
       N       E                     dE             d eps       ncg     rms          rms(c)
DAV:   1    -0.750721004236E+02   -0.75072E+02   -0.11324E+00  2536   0.200E+01    0.117E+00
DAV:   2    -0.750366114130E+02    0.35489E-01   -0.23537E-01  2328   0.185E+01    0.272E-01
DAV:   3    -0.750374532535E+02   -0.84184E-03   -0.11232E-02  2768   0.330E+00    0.169E-01
DAV:   4    -0.750375262770E+02   -0.73023E-04   -0.37188E-03  2672   0.580E-01    0.612E-02
DAV:   5    -0.750375273759E+02   -0.10990E-05   -0.34364E-04  2704   0.410E-01    0.299E-02
DAV:   6    -0.750374475741E+02    0.79802E-04   -0.70153E-05  2616   0.199E-01    0.496E-03
DAV:   7    -0.750374581043E+02   -0.10530E-04   -0.34163E-06  1552   0.450E-02    0.278E-03
DAV:   8    -0.750374602482E+02   -0.21438E-05   -0.31583E-06  1400   0.190E-02    0.129E-03
DAV:   9    -0.750374612102E+02   -0.96207E-06   -0.12982E-06  1224   0.437E-02
   1 F= -.75037461E+02 E0= -.75037461E+02  d E =-.300868E-12
  in kB      49.42658    49.42658    49.84489     0.00000    -0.00000     0.00000
  external pressure =       49.57 kB  Pullay stress =        0.00 kB

BaBr2 at 5 GPa, as DFT relaxed it:
P-62m; a 8.213, b 8.213, c 4.594, α 90.0, β 90.0, γ 120.0
Ba 1a 0.000 0.000 0.000
Ba 2d 0.333 0.667 0.500
Br 3g 0.000 0.743 0.500
Br 3f 0.409 0.000 0.000
Ba has 9 Br at 3.10–3.38 Å.

VASP's OSZICAR for BaBr2 at 5 GPa, and the stress from its OUTCAR, to which the script adds a correction for the finite basis (the Pulay stress):
       N       E                     dE             d eps       ncg     rms          rms(c)
DAV:   1    -0.183018914893E+03   -0.18302E+03   -0.24048E+00  1120   0.861E+00    0.108E+00
DAV:   2    -0.183018444247E+03    0.47065E-03   -0.18151E-01  1576   0.278E+00    0.769E-01
DAV:   3    -0.183005456870E+03    0.12987E-01   -0.90019E-02  1392   0.119E+00    0.223E-01
DAV:   4    -0.183005078193E+03    0.37868E-03   -0.16168E-02  1440   0.604E-01    0.138E-01
DAV:   5    -0.183005315026E+03   -0.23683E-03   -0.55814E-04  1544   0.150E-01    0.718E-02
DAV:   6    -0.183005252872E+03    0.62155E-04   -0.59889E-04  1360   0.974E-02    0.171E-02
DAV:   7    -0.183005255853E+03   -0.29815E-05   -0.92239E-05  1488   0.511E-02    0.112E-02
DAV:   8    -0.183005254376E+03    0.14776E-05   -0.51667E-06   928   0.112E-02
   1 F= -.18300525E+03 E0= -.18300525E+03  d E =-.355034E-20
  in kB      49.76848    49.76848    49.55511     0.00000    -0.00000     0.00000
  external pressure =       49.70 kB  Pullay stress =        0.00 kB
